# Powder patterns and thermal motion: AlAg10B5Se6S8, polymorph F2

DFT here is VASP in r²SCAN+rVV10.

The nominal charges in AlAg10B5Se6S8 are Al +3, Ag +1, B +3, Se -2 and S -2.

Conventional cell of ordering F2-1 at 300 K, from DFT's static cell and the learned potential's expansion by zero-point and thermal motion together
Polymorph F2 is an ensemble of orderings. Patterns were simulated for ordering F2-1 (P1, 60 atoms) and ordering F2-37 (P1, 60 atoms), which stand for 94% and 6% of its weight at 300 K, each for itself and for any uncalculated orderings that are assigned to it. The drawn pattern is their sum with those weights. Each is a periodic ordering, so disorder within a crystal isn't included. The tables here are for ordering F2-1 alone.
| Space group | a (Å) | b | c | α (°) | β | γ |
| --- | --- | --- | --- | --- | --- | --- |
| P1 | 8.238 | 12.365 | 12.814 | 106.0 | 99.9 | 101.2 |

Its highest X-ray peaks from 2θ = 3.1° to 70°, simulated for a wavelength of 1.5406 Å and lines 0.12° wide, each given by the reflection that adds the most at its top, and how far the learned potential's own cell would shift that
| h k l | d (Å) | 2θ (°) | Peak's height (highest = 100) | Shift in 2θ (°) |
| --- | --- | --- | --- | --- |
| 0 1 1 | 7.211 | 12.26 | 100 | 0.03 |
| 1 1 0 | 5.824 | 15.20 | 58 | 0.00 |
| 0 2 0 | 5.745 | 15.41 | 58 | 0.08 |
| 1 3 0 | 3.140 | 28.40 | 56 | 0.07 |
| −3 2 1 | 2.640 | 33.93 | 50 | 0.12 |
| 2 2 −4 | 2.567 | 34.92 | 50 | 0.02 |

Mean square displacements in ordering F2-1 at 300 K, in the learned potential (Å²)
| B | Al | S | Se | Ag |
| --- | --- | --- | --- | --- |
| 0.0118 | 0.0136 | 0.0148 | 0.0170 | 0.0378 |

Limits and warnings
Texture, absorption, anomalous scattering and diffuse scattering are left out.
Each ordering is periodic, so lines that come only from its order would be weaker, broader or absent in a disordered sample.
Neutrons are strongly absorbed by natural B, and that absorption is left out.
In ordering F2-1 67% of the rms force at 600 K isn't harmonic, so its values at that temperature and above are rough.
For Ag in ordering F2-1 59% of the rms force isn't harmonic at 300 K, so that element's motion is rough from there.
In ordering F2-37 75% of the rms force at 600 K isn't harmonic, so its values at that temperature and above are rough.
For Ag in ordering F2-37 55% of the rms force isn't harmonic at 300 K, so that element's motion is rough from there.
No separate long-range electric term is added to the phonons, so the splitting of longitudinal from transverse optical modes is missing at Γ and rough near it.
